# The study of a defect in HSE06 for S6: PtPb3Cl10

Its self-consistent runs, the preliminary ones and those for corrections included. Energies and band edges depend on the cutoff and k-points, and different programs and functionals share no zero. A gap that is reported also takes in k-points off these meshes
| Program | Functional | Cutoff (eV) | Cell | Å³/atom | k-points | Energy (eV) | Band edges on its mesh (eV) | Pressure (GPa) | Largest force (eV/Å) |
| --- | --- | --- | --- | --- | --- | --- | --- | --- | --- |
| Our DFT code | r2scan+rvv10 | 500 | Pb6Pt2Cl20 | 26.602 | 7 | −118261.75330 | 3.6287 5.6699 | −0.016 | 0.0199 |
| Our DFT code | r2scan+rvv10 | 500 | Pb6Pt2Cl20 | 26.591 | 7 | −118261.75445 | 3.6405 5.6675 | 0.000 | 0.0028 |
| Our DFT code | r2scan+rvv10 | 500 | Pb6Pt2Cl20 | 26.591 | 21 | −118261.75451 | 3.6406 5.6409 | 0.000 | 0.0027 |
| Our DFT code | r2scan (the frozen core as stored) | 500 | Pb6Pt2Cl20 | 26.591 | 7 | −118300.23648 | 3.6470 5.6852 | 0.873 | 0.0209 |
| Our DFT code | r2scan (the frozen core as stored) | 500 | Pb6Pt2Cl20 | 26.591 | 21 | −118300.23654 | 3.6472 5.6583 | 0.873 | 0.0209 |
| Our DFT code | r2scan (the frozen core as stored) | 500 | Pb6Pt2Cl20 | 26.591 | 21 | −118300.23654 | 3.6472 5.6583 |  |  |
| Our DFT code | hse06 (the frozen core as stored) | 500 | Pb6Pt2Cl20 | 26.591 | 4 | −118139.11399 | 3.2161 6.0757 |  |  |
| Our DFT code | r2scan (the frozen core as stored) | 500 | Pb6Pt2Cl20 | 26.591 | 10 | −118300.23652 | 3.6445 5.6659 | 0.873 | 0.0208 |
| VASP | r2scan | 330 | Pb6Pt2Cl20 | 26.591 | 10 | −592.21430 |  | 0.649 | 0.0164 |
| VASP | r2scan+rvv10 | 330 | Pb6Pt2Cl20 | 26.591 | 10 | −585.39733 |  | −0.141 | 0.0169 |
| Our DFT code | r2scan | 500 | Pb6Pt2Cl20 | 26.591 | 7 | −118300.27961 | 3.6507 5.6888 | 0.889 | 0.0190 |
| Our DFT code | r2scan | 500 | Pb6Pt2Cl20 | 26.591 | 21 | −118300.27967 | 3.6509 5.6618 | 0.889 | 0.0190 |
| Our DFT code | r2scan | 500 | Pb6Pt2Cl20 | 26.591 | 7 | −118300.27961 | 3.6507 5.6888 |  |  |
| Our DFT code | r2scan | 500 | Pb6Pt2Cl20 | 26.591 | 13 | −118300.27966 | 3.6507 5.6693 |  |  |

Its other runs
| Program | Run | Functional | Cutoff or basis | Atoms | k-mesh | Charge | Energy (eV) | Levels round the gap (eV) |
| --- | --- | --- | --- | --- | --- | --- | --- | --- |
| VASP | supercell | pbesol | 300 eV | 56 | one point |  | −206.13701 | 1.082 1.083 2.993 3.060 |
| VASP | supercell | pbesol | 300 eV | 55 | one point | +1 | −204.99805 | 0.976 0.997 2.816 2.888 |
| VASP | supercell | pbesol | 300 eV | 55 | one point | +1 | −204.07425 | 0.961 0.996 1.401 2.914 |
| VASP | supercell | pbesol | 300 eV | 55 | one point | +1 | −204.07748 | 0.940 0.975 1.471 2.906 |
| VASP | supercell | pbesol | 300 eV | 55 | one point | -1 | −200.08636 | 1.537 1.726 2.874 2.974 |
| VASP | supercell | pbesol | 300 eV | 55 | one point | -1 | −200.08931 | 1.538 1.739 2.872 2.974 |
| VASP | supercell | pbesol | 300 eV | 55 | one point | -1 | −200.09228 | 1.532 1.730 2.870 2.966 |
| VASP | supercell | pbesol | 300 eV | 55 | one point | -3 | −194.72242 | 1.852 2.021 2.917 2.958 |
| VASP | supercell | pbesol | 300 eV | 55 | one point | -3 | −194.93867 | 1.761 2.220 2.943 3.036 |
| VASP | supercell | pbesol | 300 eV | 55 | one point | -3 | −194.92363 | 1.779 2.184 2.943 3.036 |
| VASP | supercell | pbesol | 300 eV | 55 | one point | +1 | −204.99046 | 0.974 0.991 2.815 2.890 |
| VASP | supercell | pbesol | 300 eV | 55 | one point | -2 | −197.43573 | 1.576 2.186 2.932 2.981; 1.495 1.578 2.737 2.933 |
| VASP | supercell | pbesol | 300 eV | 55 | one point | -2 | −197.43900 | 1.587 2.274 2.975 2.997; 1.487 1.589 2.816 2.979 |
| VASP | supercell | pbesol | 300 eV | 55 | one point |  | −202.34010 | 1.108 2.351 2.907 2.946; 1.157 1.183 2.849 2.923 |
| VASP | supercell | pbesol | 300 eV | 55 | one point |  | −202.37673 | 1.064 2.224 2.924 2.955; 1.105 1.123 2.743 2.939 |
| VASP | supercell | pbesol | 300 eV | 55 | one point |  | −202.33693 | 1.120 2.382 2.911 2.939; 1.169 1.196 2.862 2.937 |
| VASP | supercell | r2scan+rvv10 | 330 eV | 56 | one point |  | −1170.73514 | 1.345 1.365 3.460 3.518 |
| VASP | supercell | r2scan+rvv10 | 330 eV | 55 | one point | +1 | −1165.83637 | 1.245 1.272 3.293 3.369 |
| VASP | supercell | r2scan+rvv10 | 330 eV | 55 | one point | -1 | −1160.01644 | 1.913 2.172 3.334 3.437 |
| VASP | supercell | r2scan+rvv10 | 330 eV | 55 | one point | -2 | −1157.05531 | 1.992 2.438 3.447 3.460; 1.847 1.994 3.436 3.461 |
| VASP | supercell | r2scan+rvv10 | 330 eV | 55 | one point |  | −1162.89480 | 1.331 2.396 3.376 3.414; 1.371 1.395 3.354 3.407 |
